# Powder patterns and thermal motion: BaEuZnBr6, polymorph F3

DFT here is VASP in r²SCAN+rVV10.

The nominal charges in BaEuZnBr6 are Ba +2, Eu +2, Zn +2 and Br -1.

Conventional cell of polymorph F3 at 300 K, from DFT's static cell and the learned potential's expansion by zero-point and thermal motion together
Polymorph F3 is an ensemble of orderings, and the values are those of ordering F3-1 (P1, 36 atoms) alone. It stands for 8% of the weight at 300 K, which is its own and that of any other orderings that weren't calculated and are assigned to it. It is periodic, so disorder among the sites isn't included.
| Space group | a (Å) | b | c | α (°) | β | γ |
| --- | --- | --- | --- | --- | --- | --- |
| P1 | 7.555 | 7.568 | 20.807 | 94.7 | 94.9 | 90.3 |

Its highest X-ray peaks from 2θ = 3.1° to 70°, simulated for a wavelength of 1.5406 Å and lines 0.12° wide, each given by the reflection that adds the most at its top, and how far the learned potential's own cell would shift that
| h k l | d (Å) | 2θ (°) | Peak's height (highest = 100) | Shift in 2θ (°) |
| --- | --- | --- | --- | --- |
| 1 1 2 | 4.499 | 19.72 | 32 | 0.06 |
| 1 −1 3 | 4.226 | 21.00 | 100 | 0.04 |
| 2 −2 0 | 2.681 | 33.39 | 83 | 0.12 |
| 2 2 −1 | 2.666 | 33.59 | 74 | 0.11 |
| 2 0 −6 | 2.657 | 33.70 | 73 | 0.03 |
| 2 0 −7 | 2.426 | 37.02 | 31 | 0.01 |

Mean square displacements in F3 at 300 K, in the learned potential (Å²)
| Zn | Br | Ba | Eu |
| --- | --- | --- | --- |
| 0.0191 | 0.0215 | 0.0171 | 0.0176 |

Limits and warnings
Texture, absorption, anomalous scattering and diffuse scattering are left out.
Each ordering is periodic, so lines that come only from its order would be weaker, broader or absent in a disordered sample.
The neutron pattern is the nuclei's alone, with no magnetic lines.
Neutrons are strongly absorbed by natural Eu, and that absorption is left out.
In F3 45% of the rms force at 600 K isn't harmonic, so its values at that temperature and above are rough.
No separate long-range electric term is added to the phonons, so the splitting of longitudinal from transverse optical modes is missing at Γ and rough near it.
